# A search for the first reaction for S60: SrCoCu3O4

Its self-consistent runs, the preliminary ones and those for corrections included. Energies and band edges depend on the cutoff and k-points, and different programs and functionals share no zero
| Program | Functional | Cutoff (eV) | Cell | Å³/atom | k-points | Energy (eV) | Pressure (GPa) | Largest force (eV/Å) |
| --- | --- | --- | --- | --- | --- | --- | --- | --- |
| VASP | r2scan+rvv10 (spin) | 500 | Co1Cu1O2 | 9.812 | 28 | −39.24350 |  | 2.4470 |
| VASP | r2scan+rvv10 (spin) | 600 | Co1Cu1O2 | 10.813 | 35 | −39.69738 | 0.169 | 0.0181 |
| VASP | r2scan+rvv10 | 500 | Co1Cu1O2 | 10.813 | 49 | −40.15103 |  | 1.9113 |
| VASP | r2scan+rvv10 (spin) | 500 | Co1Cu1O2 | 10.813 | 49 | −39.66591 |  | 0.0392 |
| VASP | r2scan+rvv10 (spin) | 500 | Co1Cu1O2 | 10.813 | 49 | −39.66591 |  | 0.0374 |
| VASP | r2scan+rvv10 (spin) | 500 | Co2Cu2O4 | 10.813 | 64 | −79.56245 |  | 0.3225 |
| VASP | r2scan+rvv10 (spin) | 500 | Co1Cu1O2 | 10.813 | 48 | −39.66749 |  | 0.0426 |
| VASP | r2scan+rvv10 (spin) | 500 | Co2Cu2O4 | 10.813 | 64 | −79.56251 |  | 0.3192 |
| VASP | r2scan+rvv10 (spin) | 500 | Co2Cu2O4 | 10.813 | 24 | −79.36574 |  | 0.0813 |
| VASP | r2scan+rvv10 (spin) | 500 | Co4Cu4O8 | 10.813 | 38 | −158.84919 |  | 0.2413 |
| VASP | r2scan+rvv10 (spin) | 500 | Co2Cu2O4 | 10.813 | 57 | −79.52525 |  | 0.4729 |
| VASP | r2scan+rvv10 (spin) | 500 | Co4Cu4O8 | 10.813 | 66 | −158.89254 |  | 0.1581 |
| VASP | r2scan+rvv10 (spin) | 500 | Co1Cu1O2 | 10.813 | 60 | −39.66673 |  | 0.0396 |
| VASP | r2scan+rvv10 | 600 | Co1Cu1O2 | 9.697 | 35 | −40.59644 | −0.027 | 0.0093 |
| VASP | r2scan+rvv10 | 600 | Co1Cu1O2 | 9.697 | 66 | −40.59691 | −0.117 | 0.0083 |
| VASP | r2scan+rvv10 (spin) | 500 | Co1Cu1O2 | 9.697 | 49 | −39.18510 |  | 2.5704 |
| VASP | r2scan+rvv10 (spin) | 500 | Co1Cu1O2 | 9.697 | 49 | −40.55959 |  | 0.0131 |
| VASP | r2scan+rvv10 (spin) | 500 | Co2Cu2O4 | 9.697 | 67 | −81.11891 |  | 0.0141 |
| VASP | r2scan+rvv10 (spin) | 500 | Co2Cu2O4 | 9.697 | 67 | −81.11891 |  | 0.0145 |
| VASP | r2scan+rvv10 (spin) | 500 | Co2Cu2O4 | 9.697 | 57 | −81.12028 |  | 0.0141 |
| VASP | r2scan+rvv10 (spin) | 500 | Co1Cu1O2 | 9.697 | 48 | −40.56024 |  | 0.0134 |
| VASP | r2scan+rvv10 (spin) | 600 | Co1Cu1O2 | 9.691 | 35 | −40.59638 | 0.030 | 0.0009 |
| VASP | r2scan+rvv10 (spin) | 600 | Co1Cu1O2 | 9.692 | 35 | −40.59639 | 0.101 | 0.0005 |
| VASP | r2scan+rvv10 (spin) | 500 | Sr2Cu2O4 | 14.267 | 16 | −98.96668 |  | 0.0604 |
| VASP | r2scan+rvv10 (spin) | 600 | Sr2Cu2O4 | 14.047 | 22 | −99.01411 | 0.021 | 0.0129 |
| VASP | r2scan+rvv10 (spin) | 600 | Sr2Cu2O4 | 14.046 | 22 | −99.01410 | −0.006 | 0.0133 |
| VASP | r2scan+rvv10 (spin) | 500 | Sr2Cu2O4 | 14.047 | 40 | −98.99516 |  | 0.2481 |
| VASP | r2scan+rvv10 | 500 | Sr2Cu2O4 | 14.047 | 40 | −98.97624 |  | 0.2541 |
| VASP | r2scan+rvv10 (spin) | 500 | Sr2Cu2O4 | 14.047 | 40 | −98.97620 |  | 0.2501 |
| VASP | r2scan+rvv10 (spin) | 500 | Sr4Cu4O8 | 14.047 | 28 | −197.95447 |  | 0.0581 |
| VASP | r2scan+rvv10 | 500 | Sr2Cu2O4 | 14.047 | 43 | −98.98448 |  | 0.4307 |
| VASP | r2scan+rvv10 (spin) | 500 | Sr4Cu4O8 | 14.047 | 50 | −198.33200 |  | 0.1606 |
| VASP | r2scan+rvv10 | 500 | Sr2Cu2O4 | 14.047 | 45 | −98.98464 |  | 0.4299 |
| VASP | r2scan+rvv10 (spin) | 500 | Sr4Cu4O8 | 14.047 | 28 | −197.99005 |  | 0.2693 |
| VASP | r2scan+rvv10 (spin) | 600 | Sr4Cu4O8 | 14.060 | 10 | −198.30923 | 0.042 | 0.0190 |
| VASP | r2scan+rvv10 | 600 | O1H2 | 650.000 | 1 | −15.06425 | −0.002 | 0.0013 |
| VASP | r2scan+rvv10 | 600 | O1H2 | 650.000 | 1 | −15.06426 | −0.002 | 0.0012 |
| VASP | r2scan+rvv10 (spin) | 500 | H24O12 | 7.553 | 6 | −189.25167 |  | 0.1471 |
| VASP | r2scan+rvv10 | 600 | H24O12 | 7.623 | 6 | −189.36404 | 0.038 | 0.0118 |
| VASP | r2scan+rvv10 | 600 | H24O12 | 7.623 | 16 | −189.36405 | −0.232 | 0.0119 |
| VASP | r2scan+rvv10 (spin) | 500 | H24O12 | 7.799 | 6 | −189.14530 |  | 0.1302 |
| VASP | r2scan+rvv10 | 600 | H24O12 | 7.701 | 6 | −189.29031 | 0.011 | 0.0062 |
| VASP | r2scan+rvv10 | 600 | H24O12 | 7.701 | 18 | −189.29003 | −0.193 | 0.0065 |
| VASP | r2scan+rvv10 (spin) | 500 | H8O4 | 6.227 | 12 | −63.04217 |  | 0.1829 |
| VASP | r2scan+rvv10 | 600 | H8O4 | 6.065 | 12 | −63.09342 | 0.128 | 0.0228 |
| VASP | r2scan+rvv10 | 600 | H8O4 | 6.065 | 40 | −63.09315 | −0.150 | 0.0230 |
| VASP | r2scan+rvv10 (spin) | 500 | Cu2O2 | 10.677 | 42 | −35.73753 |  | 0.0055 |
| VASP | r2scan+rvv10 (spin) | 600 | Cu2O2 | 10.638 | 57 | −35.72753 | −0.049 | 0.0028 |
| VASP | r2scan+rvv10 | 500 | Cu2O2 | 10.638 | 86 | −35.61277 |  | 0.0047 |
| VASP | r2scan+rvv10 (spin) | 500 | Cu2O2 | 10.638 | 86 | −35.73979 |  | 0.0046 |
| VASP | r2scan+rvv10 (spin) | 500 | Cu2O2 | 10.638 | 86 | −35.78829 |  | 0.0045 |
| VASP | r2scan+rvv10 (spin) | 500 | Cu4O4 | 10.638 | 48 | −71.57899 |  | 0.0021 |
| VASP | r2scan+rvv10 (spin) | 500 | Cu4O4 | 10.638 | 48 | −71.57279 |  | 0.0023 |
| VASP | r2scan+rvv10 (spin) | 500 | Cu4O4 | 10.638 | 50 | −71.60525 |  | 0.1669 |
| VASP | r2scan+rvv10 (spin) | 500 | Cu2O2 | 10.638 | 95 | −35.73916 |  | 0.0037 |
| VASP | r2scan+rvv10 (spin) | 500 | Cu8O8 | 10.638 | 24 | −143.19536 |  | 0.0030 |
| VASP | r2scan+rvv10 (spin) | 500 | Cu4O4 | 10.638 | 44 | −71.63943 |  | 0.0031 |
| VASP | r2scan+rvv10 (spin) | 500 | Cu2O2 | 10.638 | 88 | −35.73871 |  | 0.0046 |
| VASP | r2scan+rvv10 (spin) | 600 | Cu4O4 | 10.655 | 21 | −71.61340 | 0.177 | 0.0060 |
| VASP | r2scan+rvv10 | 600 | Cu2O2 | 10.623 | 57 | −35.60779 | −0.073 | 0.0115 |
| VASP | r2scan+rvv10 (spin) | 600 | Cu4O4 | 10.655 | 58 | −71.61332 | −0.104 | 0.0072 |
| VASP | r2scan+rvv10 | 600 | Cu2O2 | 10.623 | 728 | −35.60753 | −0.064 | 0.0119 |
| VASP | r2scan+rvv10 (spin) | 500 | Sr4H8O8 | 11.657 | 10 | −191.72966 |  | 0.1626 |
| VASP | r2scan+rvv10 | 600 | Sr4H8O8 | 11.384 | 6 | −191.81208 | 0.023 | 0.0250 |
| VASP | r2scan+rvv10 | 600 | Sr4H8O8 | 11.384 | 28 | −191.81341 | −0.059 | 0.0245 |
| VASP | r2scan+rvv10 (spin) | 500 | Sr4Cu2H12O12 | 9.521 | 10 | −259.93898 |  | 0.1656 |
| VASP | r2scan+rvv10 (spin) | 600 | Sr4Cu2H12O12 | 9.278 | 6 | −260.04931 | 0.158 | 0.0166 |
| VASP | r2scan+rvv10 | 500 | Sr4Cu2H12O12 | 9.278 | 10 | −258.98319 |  | 0.0972 |
| VASP | r2scan+rvv10 (spin) | 500 | Sr4Cu2H12O12 | 9.278 | 10 | −259.99670 |  | 0.0695 |
| VASP | r2scan+rvv10 (spin) | 500 | Sr4Cu2H12O12 | 9.278 | 10 | −259.99731 |  | 0.0682 |
| VASP | r2scan+rvv10 (spin) | 600 | Sr4Cu2H12O12 | 9.278 | 25 | −260.05110 | 0.119 | 0.0167 |
| VASP | r2scan+rvv10 (spin) | 500 | Sr2Cu3O5 | 13.140 | 14 | −116.83040 |  | 0.0753 |
| VASP | r2scan+rvv10 (spin) | 600 | Sr2Cu3O5 | 13.012 | 18 | −116.79939 | −0.071 | 0.0051 |
| VASP | r2scan+rvv10 | 500 | Sr2Cu3O5 | 13.012 | 27 | −116.80950 |  | 0.1953 |
| VASP | r2scan+rvv10 (spin) | 500 | Sr2Cu3O5 | 13.012 | 27 | −116.82128 |  | 0.0838 |
| VASP | r2scan+rvv10 (spin) | 500 | Sr2Cu3O5 | 13.012 | 27 | −116.81662 |  | 0.2720 |
| VASP | r2scan+rvv10 (spin) | 500 | Sr4Cu6O10 | 13.012 | 18 | −233.65290 |  | 0.1194 |
| VASP | r2scan+rvv10 (spin) | 500 | Sr2Cu3O5 | 13.012 | 33 | −116.82213 |  | 0.0939 |
| VASP | r2scan+rvv10 (spin) | 500 | Sr4Cu6O10 | 13.012 | 18 | −234.07882 |  | 0.3944 |
| VASP | r2scan+rvv10 (spin) | 500 | Sr4Cu6O10 | 13.012 | 18 | −233.63524 |  | 0.2057 |
| VASP | r2scan+rvv10 (spin) | 500 | Sr4Cu6O10 | 13.012 | 18 | −233.63888 |  | 0.2006 |
| VASP | r2scan+rvv10 (spin) | 600 | Sr4Cu6O10 | 12.995 | 9 | −234.07000 | −0.040 | 0.0057 |
| VASP | r2scan+rvv10 (spin) | 500 | Sr2Cu1O3 | 14.462 | 17 | −81.14163 |  | 0.0992 |
| VASP | r2scan+rvv10 (spin) | 600 | Sr2Cu1O3 | 14.334 | 26 | −81.05845 | −0.146 | 0.0108 |
| VASP | r2scan+rvv10 | 500 | Sr2Cu1O3 | 14.334 | 40 | −81.15270 |  | 0.1151 |
| VASP | r2scan+rvv10 (spin) | 500 | Sr2Cu1O3 | 14.334 | 40 | −81.11507 |  | 0.0648 |
| VASP | r2scan+rvv10 (spin) | 500 | Sr2Cu1O3 | 14.334 | 40 | −81.11494 |  | 0.0708 |
| VASP | r2scan+rvv10 (spin) | 500 | Sr4Cu2O6 | 14.334 | 39 | −162.44167 |  | 0.0568 |
| VASP | r2scan+rvv10 (spin) | 500 | Sr2Cu1O3 | 14.334 | 49 | −81.11515 |  | 0.0641 |
| VASP | r2scan+rvv10 (spin) | 500 | Sr2Cu1O3 | 14.334 | 49 | −81.11509 |  | 0.0659 |
| VASP | r2scan+rvv10 (spin) | 500 | Sr4Cu2O6 | 14.334 | 27 | −162.22462 |  | 0.0799 |
| VASP | r2scan+rvv10 (spin) | 500 | Sr4Cu2O6 | 14.334 | 39 | −162.22776 |  | 0.0597 |
| VASP | r2scan+rvv10 (spin) | 500 | Sr2Cu1O3 | 14.334 | 48 | −81.15233 |  | 0.1149 |
| VASP | r2scan+rvv10 (spin) | 500 | Sr2Cu1O3 | 14.334 | 48 | −81.11464 |  | 0.0663 |
| VASP | r2scan+rvv10 (spin) | 500 | Sr4Cu2O6 | 14.334 | 39 | −162.43886 |  | 0.0547 |
| VASP | r2scan+rvv10 (spin) | 500 | Sr2Cu1O3 | 14.334 | 48 | −81.14289 |  | 0.1039 |
| VASP | r2scan+rvv10 (spin) | 500 | Sr2Cu1O3 | 14.334 | 48 | −81.14289 |  | 0.1041 |
| VASP | r2scan+rvv10 (spin) | 600 | Sr4Cu2O6 | 14.334 | 39 | −162.42392 | −0.261 | 0.0611 |
| VASP | r2scan+rvv10 (spin) | 500 | Sr1Cu2O3 | 13.174 | 19 | −67.24128 |  | 0.0741 |
| VASP | r2scan+rvv10 (spin) | 600 | Sr1Cu2O3 | 13.008 | 27 | −67.23516 | 0.179 | 0.0364 |
| VASP | r2scan+rvv10 | 500 | Sr1Cu2O3 | 13.008 | 42 | −67.22346 |  | 0.2454 |
| VASP | r2scan+rvv10 (spin) | 500 | Sr1Cu2O3 | 13.008 | 42 | −67.23418 |  | 0.0923 |
| VASP | r2scan+rvv10 (spin) | 500 | Sr1Cu2O3 | 13.008 | 42 | −67.22346 |  | 0.2476 |
| VASP | r2scan+rvv10 (spin) | 500 | Sr2Cu4O6 | 13.008 | 28 | −134.46513 |  | 0.1528 |
| VASP | r2scan+rvv10 (spin) | 500 | Sr1Cu2O3 | 13.008 | 45 | −67.23393 |  | 0.1334 |
| VASP | r2scan+rvv10 (spin) | 500 | Sr2Cu4O6 | 13.008 | 33 | −134.88588 |  | 0.2111 |
| VASP | r2scan+rvv10 (spin) | 500 | Sr2Cu4O6 | 13.008 | 28 | −134.44547 |  | 0.2653 |
| VASP | r2scan+rvv10 (spin) | 500 | Sr2Cu4O6 | 13.008 | 33 | −134.71009 |  | 0.3392 |
| VASP | r2scan+rvv10 (spin) | 500 | Sr2Cu4O6 | 13.008 | 25 | −134.46878 |  | 0.1412 |
| VASP | r2scan+rvv10 (spin) | 500 | Sr2Cu4O6 | 13.008 | 35 | −134.70757 |  | 0.3379 |
| VASP | r2scan+rvv10 (spin) | 500 | Sr2Cu4O6 | 13.008 | 25 | −134.45343 |  | 0.2825 |
| VASP | r2scan+rvv10 (spin) | 600 | Sr2Cu4O6 | 13.008 | 44 | −134.85971 | 0.028 | 0.2172 |
| VASP | r2scan+rvv10 (spin) | 600 | Sr2Cu4O6 | 13.006 | 44 | −134.87123 | −0.025 | 0.0030 |
